# A shear to the peak of the stress for F1-1: Cs6KTlZn6Au4Cl24

Its self-consistent runs. A gap that is reported also takes in k-points off these meshes
| Program | Functional | Cutoff (eV) | Cell | Å³/atom | k-points | Energy (eV) | Band edges on its mesh (eV) | Pressure (GPa) | Largest force (eV/Å) |
| --- | --- | --- | --- | --- | --- | --- | --- | --- | --- |
| Our DFT code | r2scan+rvv10 | 500 | Cs6K1Tl1Zn6Au4Cl24 | 29.897 | 10 | −145739.36022 | 2.9084 6.4479 | −0.014 | 0.0019 |
| Our DFT code | r2scan+rvv10 | 500 | Cs6K1Tl1Zn6Au4Cl24 | 30.196 | 10 | −145739.34890 | 2.8215 6.3591 | −0.138 | 0.0010 |
| Our DFT code | r2scan+rvv10 | 500 | Cs6K1Tl1Zn6Au4Cl24 | 30.196 | 10 | −145739.35329 | 2.8148 6.3651 | −0.144 | 0.0019 |
| Our DFT code | r2scan+rvv10 | 500 | Cs6K1Tl1Zn6Au4Cl24 | 30.196 | 10 | −145739.35169 | 2.8109 6.3559 | −0.133 | 0.0014 |
| Our DFT code | r2scan+rvv10 | 500 | Cs6K1Tl1Zn6Au4Cl24 | 29.897 | 10 | −145739.35765 | 2.9107 6.4460 | −0.011 | 0.0015 |
| Our DFT code | r2scan+rvv10 | 500 | Cs6K1Tl1Zn6Au4Cl24 | 29.897 | 10 | −145739.35860 | 2.9062 6.4509 | −0.005 | 0.0023 |
| Our DFT code | r2scan+rvv10 | 500 | Cs6K1Tl1Zn6Au4Cl24 | 29.859 | 10 | −145739.36077 | 2.9196 6.4620 | 0.001 | 0.0011 |
| Our DFT code | r2scan+rvv10 | 500 | Cs6K1Tl1Zn6Au4Cl24 | 29.743 | 10 | −145739.32790 | 2.9586 6.5025 | 0.012 | 0.0012 |
| Our DFT code | r2scan+rvv10 | 500 | Cs6K1Tl1Zn6Au4Cl24 | 29.785 | 10 | −145739.32995 | 2.9493 6.4902 | −0.005 | 0.0012 |
| Our DFT code | r2scan+rvv10 | 500 | Cs6K1Tl1Zn6Au4Cl24 | 29.775 | 10 | −145739.32996 | 2.9528 6.4935 | 0.001 | 0.0019 |
| Our DFT code | r2scan+rvv10 | 500 | Cs6K1Tl1Zn6Au4Cl24 | 29.660 | 10 | −145739.23009 | 3.0052 6.5329 | 0.005 | 0.0020 |
| Our DFT code | r2scan+rvv10 | 500 | Cs6K1Tl1Zn6Au4Cl24 | 29.677 | 10 | −145739.23013 | 2.9975 6.5272 | −0.003 | 0.0015 |
| Our DFT code | r2scan+rvv10 | 500 | Cs6K1Tl1Zn6Au4Cl24 | 29.574 | 10 | −145739.05438 | 3.0501 6.5623 | 0.018 | 0.0022 |
| Our DFT code | r2scan+rvv10 | 500 | Cs6K1Tl1Zn6Au4Cl24 | 29.621 | 10 | −145739.05487 | 3.0322 6.5460 | 0.000 | 0.0012 |
| Our DFT code | r2scan+rvv10 | 500 | Cs6K1Tl1Zn6Au4Cl24 | 29.562 | 10 | −145738.79610 | 3.0716 6.5718 | 0.046 | 0.0018 |
| Our DFT code | r2scan+rvv10 | 500 | Cs6K1Tl1Zn6Au4Cl24 | 29.686 | 10 | −145738.80040 | 3.0318 6.5315 | −0.003 | 0.0014 |
| Our DFT code | r2scan+rvv10 | 500 | Cs6K1Tl1Zn6Au4Cl24 | 29.749 | 10 | −145738.55823 | 2.9459 6.5353 | 0.114 | 0.0024 |
| Our DFT code | r2scan+rvv10 | 500 | Cs6K1Tl1Zn6Au4Cl24 | 30.073 | 10 | −145738.62062 | 2.8456 6.4307 | 0.010 | 0.0024 |
| Our DFT code | r2scan+rvv10 | 500 | Cs6K1Tl1Zn6Au4Cl24 | 30.199 | 10 | −145738.63501 | 2.8568 6.3909 | 0.005 | 0.0013 |
| Our DFT code | r2scan+rvv10 | 500 | Cs6K1Tl1Zn6Au4Cl24 | 30.243 | 10 | −145738.63442 | 2.8694 6.3787 | 0.005 | 0.0014 |
| Our DFT code | r2scan+rvv10 | 500 | Cs6K1Tl1Zn6Au4Cl24 | 30.247 | 10 | −145738.63476 | 2.8653 6.3786 | −0.001 | 0.0017 |
| Our DFT code | r2scan+rvv10 | 500 | Cs6K1Tl1Zn6Au4Cl24 | 29.654 | 10 | −145738.93747 | 3.0310 6.5375 | −0.006 | 0.0013 |
| Our DFT code | r2scan+rvv10 | 500 | Cs6K1Tl1Zn6Au4Cl24 | 29.638 | 10 | −145738.93720 | 3.0362 6.5426 | 0.001 | 0.0016 |
| Our DFT code | r2scan+rvv10 | 500 | Cs6K1Tl1Zn6Au4Cl24 | 29.974 | 10 | −145738.73373 | 2.8581 6.4528 | 0.041 | 0.0020 |
| Our DFT code | r2scan+rvv10 | 500 | Cs6K1Tl1Zn6Au4Cl24 | 30.099 | 10 | −145738.74848 | 2.8256 6.4060 | −0.002 | 0.0011 |
| Our DFT code | r2scan+rvv10 | 500 | Cs6K1Tl1Zn6Au4Cl24 | 30.108 | 10 | −145738.74824 | 2.8248 6.4056 | 0.001 | 0.0016 |
| Our DFT code | r2scan+rvv10 | 500 | Cs6K1Tl1Zn6Au4Cl24 | 30.144 | 10 | −145738.74592 | 2.8460 6.3964 | 0.011 | 0.0014 |
| Our DFT code | r2scan+rvv10 | 500 | Cs6K1Tl1Zn6Au4Cl24 | 30.144 | 10 | −145738.74774 | 2.8326 6.3970 | −0.001 | 0.0016 |
| Our DFT code | r2scan+rvv10 | 500 | Cs6K1Tl1Zn6Au4Cl24 | 29.662 | 10 | −145738.87115 | 3.0339 6.5368 | −0.003 | 0.0008 |
| Our DFT code | r2scan+rvv10 | 500 | Cs6K1Tl1Zn6Au4Cl24 | 29.710 | 10 | −145738.72528 | 3.0306 6.5272 | −0.002 | 0.0010 |
| Our DFT code | r2scan+rvv10 | 500 | Cs6K1Tl1Zn6Au4Cl24 | 29.712 | 10 | −145738.72561 | 3.0305 6.5261 | −0.002 | 0.0014 |
